# Thermodynamic integration for S1: CaNi5Sn3

Its self-consistent runs, the preliminary ones and those for corrections included. Energies and band edges depend on the cutoff and k-points, and different programs and functionals share no zero
| Program | Functional | Cutoff (eV) | Cell | Å³/atom | k-points | Energy (eV) | Pressure (GPa) | Largest force (eV/Å) |
| --- | --- | --- | --- | --- | --- | --- | --- | --- |
| VASP | r2scan+rvv10 | 600 | Ca2Ni10Sn6 | 16.226 | 30 | −298.30206 | −0.289 | 0.0823 |
| VASP | r2scan+rvv10 | 600 | Ca4Ni20Sn12 | 17.696 | 18 | −583.40100 | −0.934 | 2.8899 |
| VASP | r2scan+rvv10 | 600 | Ca4Ni20Sn12 | 18.209 | 36 | −586.78603 | −5.994 | 3.0738 |
| VASP | r2scan+rvv10 | 600 | Ca4Ni20Sn12 | 18.426 | 18 | −574.84087 | 0.133 | 5.3819 |
| VASP | r2scan+rvv10 | 600 | Ca4Ni20Sn12 | 16.395 | 36 | −594.70711 | −0.642 | 1.6212 |
| VASP | r2scan+rvv10 | 600 | Ca4Ni20Sn12 | 20.261 | 18 | −575.13435 | −5.105 | 3.1604 |
| VASP | r2scan+rvv10 | 600 | Ca4Ni20Sn12 | 19.673 | 36 | −576.19749 | −2.763 | 4.2643 |
| VASP | r2scan+rvv10 | 600 | Ca4Ni20Sn12 | 17.388 | 18 | −589.24800 | −3.267 | 2.6702 |
| VASP | r2scan+rvv10 | 600 | Ca4Ni20Sn12 | 16.551 | 36 | −592.07520 | 0.370 | 2.7363 |
| VASP | r2scan+rvv10 | 600 | Ca4Ni20Sn12 | 19.993 | 18 | −573.72795 | −3.681 | 3.5745 |
| VASP | r2scan+rvv10 | 600 | Ca4Ni20Sn12 | 17.463 | 36 | −592.37556 | −4.825 | 1.6869 |
| VASP | r2scan+rvv10 | 600 | Ca4Ni20Sn12 | 16.699 | 18 | −593.91027 | −2.185 | 1.7775 |
| VASP | r2scan+rvv10 | 600 | Ca4Ni20Sn12 | 16.411 | 36 | −593.58113 | 0.131 | 1.9538 |
| VASP | r2scan+rvv10 | 600 | Ca4Ni20Sn12 | 19.958 | 18 | −572.44357 | −3.947 | 3.9024 |
